# Powder patterns and thermal motion: NaCr3Cl8O, polymorph S22

DFT here is VASP in r²SCAN+rVV10.

The nominal charges in NaCr3Cl8O are Na +1, Cr +3, Cl -1 and O -2.

Conventional cell of polymorph S22 at 300 K, from DFT's static cell and the learned potential's expansion by zero-point and thermal motion together
| Space group | a (Å) | b | c | α (°) | β | γ |
| --- | --- | --- | --- | --- | --- | --- |
| P1 | 5.880 | 6.014 | 15.719 | 93.5 | 98.6 | 94.0 |

Its highest X-ray peaks from 2θ = 3.1° to 70°, simulated for a wavelength of 1.5406 Å and lines 0.12° wide, each given by the reflection that adds the most at its top, and how far the learned potential's own cell would shift that
| h k l | d (Å) | 2θ (°) | Peak's height (highest = 100) | Shift in 2θ (°) |
| --- | --- | --- | --- | --- |
| 0 1 0 | 5.984 | 14.79 | 100 | −0.03 |
| 0 0 3 | 5.168 | 17.15 | 33 | 0.02 |
| −2 1 1 | 2.705 | 33.09 | 49 | 0.11 |
| 1 1 −5 | 2.659 | 33.68 | 49 | −0.02 |
| 1 1 4 | 2.592 | 34.57 | 59 | −0.04 |
| 1 2 4 | 2.027 | 44.67 | 27 | −0.13 |

Mean square displacements in S22 at 300 K, in the learned potential (Å²)
| O | Na | Cl | Cr |
| --- | --- | --- | --- |
| 0.0139 | 0.0310 | 0.0163 | 0.0117 |

Limits and warnings
Texture, absorption, anomalous scattering and diffuse scattering are left out.
The neutron pattern is the nuclei's alone, with no magnetic lines.
For Na in S22 47% of the rms force isn't harmonic at 300 K, so that element's motion is rough from there.
No separate long-range electric term is added to the phonons, so the splitting of longitudinal from transverse optical modes is missing at Γ and rough near it.
